# Thermal expansion and heat capacity: TaTlRuO5, polymorph F3

The nominal charges in TaTlRuO5 are Ta +5, Tl +1, Ru +4 and O -2.

Thermal expansion and heat capacity of polymorph F3, from harmonic phonons in the learned potential
Polymorph F3's values are those of ordering F3-1 (P-1, 64 atoms) alone. It stands for 100% of the weight at 300 K, which is its own and that of any other orderings that weren't calculated and are assigned to it. It is periodic, so disorder among the sites isn't included.
| At 300 K | Value | Error bar | The bar covers |
| --- | --- | --- | --- |
| Volume expansion, first order (10⁻⁶/K) | 14.8 | ±5.7 | supercell, mesh and strain; the two theories |
| Volume expansion, quasi-harmonic over volume (10⁻⁶/K) | 19.6 | ±4.8 | the two theories; the fit's range |
| Grüneisen parameter, αBV/Cv | 0.24 | ±0.09 | supercell, mesh and strain; the two theories |
| Cp (J/(K mol of atoms)) | 19.01 | ±0.03 | supercell, mesh and strain; the expansion's bar |
| Vibrational entropy (J/(K mol of atoms)) | 23.18 | ±0.01 | supercell, mesh and strain |
| Static bulk modulus (GPa) | 35.6 | ±0.1 | supercell, mesh and strain |
| Bulk modulus, quasi-harmonic over volume (GPa) | 33.4 | ±1.1 | the fit's range |
| Cp (J/(g K)) | 0.268 | ±0.001 | supercell, mesh and strain; the expansion's bar |
| Debye temperature of the hot limit, from the mean square frequency (K) | 786 | not calculated | nothing |

Linear expansion of F3 at 300 K, to first order (10⁻⁶/K)
| Run | Along a | Along b | Along c | Least principal value | Middle | Greatest |
| --- | --- | --- | --- | --- | --- | --- |
| Main | 1.9 | 3.3 | 10.0 | −1.2 | 5.6 | 10.3 |
| Repeated with other settings | 2.5 | 2.6 | 11.5 | −2.8 | 6.2 | 14.5 |

Against temperature
| T (K) | Volume expansion, first order (10⁻⁶/K) | Volume expansion, quasi-harmonic over volume (10⁻⁶/K) | Cp, first order (J/(g K)) | Bulk modulus, quasi-harmonic over volume (GPa) |
| --- | --- | --- | --- | --- |
| 100 | 10.0 | 13.3 | 0.123 | 34.7 |
| 200 | 12.6 | 16.7 | 0.213 | 34.1 |
| 300 | 14.8 | 19.6 | 0.268 | 33.4 |
| 400 | 16.1 | 21.6 | 0.299 | 32.6 |
| 600 | 17.3 | 24.5 | 0.327 | 31.1 |
| 900 | 18.0 | 28.2 | 0.342 | 28.7 |

Sources of the error bar on the first-order volume expansion of F3, added in quadrature
| Source | Arithmetic | Change (10⁻⁶/K) |
| --- | --- | --- |
| supercell, mesh and strain | 17.81 − 14.77 | 3.04 |
| the two theories | 19.58 − 14.77 | 4.81 |

Limits and warnings
No bar covers anharmonicity beyond the quasi-harmonic level or the functional's error. Over all directions, the two runs' linear expansions of F3 differ by up to 6.0 × 10⁻⁶/K, or 52% of the range of the main run's principal values, so the anisotropy isn't resolved.
The potential has no spins, so magnetic order, its heat capacity and its coupling to the lattice are left out.
For Tl in F3 40% of the rms force isn't harmonic at 300 K, so that element's motion is rough from there.
No separate long-range electric term is added to the phonons, so the splitting of longitudinal from transverse optical modes is missing at Γ and rough near it.
Values above room temperature assume that the phase survives.

Wall time and hardware
The relaxation and the phonons at rest, under strain and at each volume, with their tests, in the learned potential, for F3 (32 atoms in the cell): 129 s on one H100 and 20 CPU cores, both shared with up to five other calculations.
